# Excerpts of the magnetic runs: Cs8Sr2Mn2HgPb3Br24 (part 3 of 3)

These runs are our DFT code's, and start from VASP's structure. Unless another functional is named they are based on r²SCAN, with a Hubbard U where the polymorph has one.

The nominal charges in Cs8Sr2Mn2HgPb3Br24 are Cs +1, Sr +2, Mn +2, Hg +2, Pb +2 and Br -1.

Our DFT code, linear response in r²SCAN+U, polymorph S594, in the lowest state of the search below, with U in = Mn 2.83 eV, cell repeated 1×1×1
Crystal: 40 atoms, lattice volume = 1483.395 Å³
Mn (atom 0 and its equivalents): n₀ = 5.2108, χ₀ = -0.0642 eV⁻¹, χ = -0.0537 eV⁻¹, U = 3.035 eV
Mn (atom 1 and its equivalents): n₀ = 5.2122, χ₀ = -0.0641 eV⁻¹, χ = -0.0538 eV⁻¹, U = 2.989 eV

U by element, polymorph S594. The U used comes from the state before the last search, as the mean over that element's sites, and the last column is how far it moves when recalculated in that search's lowest state
element  U used (eV)  from             change (eV)
Mn       2.83         linear response  0.18

Occupation-matrix control in r²SCAN+U, polymorph S594, Mn with 5 electrons: 5 of 5 starts converged (the shell has 1 high-spin filling), and the lowest 5 are listed
start                        above lowest (eV an ion)  gap (eV)  moments (μB)
↑ z2 xz yz x2-y2 xy, ↓ none  0.0000                    2.16      Mn +4.57,+4.54
↑ xz yz x2-y2 xy, ↓ xy       2.0269                    1.85      Mn +2.81,+2.81
↑ xz yz x2-y2 xy, ↓ yz       2.5657                    0.92      Mn +2.89,+2.88
↑ xz yz xy, ↓ yz xy          3.9744                    1.87      Mn +0.96,+0.94
↑ xz yz xy, ↓ xz yz          4.0278                    1.89      Mn +0.96,+0.96

Our DFT code, U-ramping in r²SCAN+U, polymorph S594 (some columns)
ramp step   1: up U = 0.0000 eV  F+E_penalty+E_count = -177091.06442350 eV  (n_scf = 22, accepted)
ramp step   2: up U = 0.2500 eV  F+E_penalty+E_count = -177090.98774730 eV  (n_scf = 9, accepted)
ramp step   3: up U = 0.5000 eV  F+E_penalty+E_count = -177090.91307091 eV  (n_scf = 9, accepted)
ramp step   4: up U = 1.0000 eV  F+E_penalty+E_count = -177090.76946049 eV  (n_scf = 11, accepted)
ramp step   5: up U = 1.5000 eV  F+E_penalty+E_count = -177090.63311346 eV  (n_scf = 11, accepted)
ramp step   6: up U = 2.2500 eV  F+E_penalty+E_count = -177090.44127767 eV  (n_scf = 11, accepted)
ramp step   7: up U = 2.8300 eV  F+E_penalty+E_count = -177090.30263462 eV  (n_scf = 10, accepted)

The routes to the ground state at that U, polymorph S594. Each is named for its start, which the run is free to leave. The fillings tried have the nominal charge's count of electrons, or one within an electron of it. Where none of them beat the state that the search began with, an element's lowest filling is that state's
route                          E (eV)         gap (eV)  moments (μB)
lowest of all                  -177090.30571  2.188     Mn +4.57,-4.54
each element's lowest filling  -177090.30263  2.158     Mn +4.57,+4.54
Our code's search              -177090.30571  2.188     Mn +4.57,-4.54
U-ramping                      -177090.30263  2.158     Mn +4.57,+4.54

The state that goes on, after relaxation of the cell and atoms in r²SCAN+U+D4, polymorph S594
state      atoms  volume (Å³ an atom)  space group  E (eV)         gap (eV)  moments (μB)
filling 1  40     37.847               P1           -177093.24343  2.068     Mn +4.59,+4.57

The primitive cell to which the supercells and wavevectors below refer, and its spins, polymorph S594
a =  11.8244   0.0023  -0.0060  (Å; length 11.824)
b =  -5.9105  11.2542  -0.0168  (Å; length 12.712)
c =   5.9023  -0.0370  11.3720  (Å; length 12.813)
element  fractional position   moment (μB)
Mn       0.9986 0.2522 0.2604  +4.59
Mn       0.7552 0.2558 0.7490  +4.57

Collinear spin orders in r²SCAN+U, polymorph S594: the lowest 14 of 15, each against parallel spins in its own supercell (rows of the matrix on the primitive cell)
supercell    spins  above parallel (meV a primitive cell)  gap (eV)
101/011/002  uudd   -2.866                                 2.18
101/010/002  uudd   -2.864                                 2.19
100/011/002  uddu   -2.582                                 2.17
100/010/001  ud     -2.548                                 2.14
100/020/001  uddu   -2.528                                 2.20
100/010/002  uddu   -1.947                                 2.13
101/010/002  uuud   -1.740                                 2.13
100/011/002  uuud   -1.292                                 2.14
100/020/001  uuud   -1.213                                 2.13
100/010/002  uuud   -1.065                                 2.11
101/011/002  uddu   -0.646                                 2.16
101/010/002  uddu   -0.623                                 2.12
100/010/002  uudd   -0.357                                 2.15
100/011/002  uudd   -0.293                                 2.15

The order that is called the lowest from here on, polymorph S594
uudd in 101/010/002
It lies 0.002 meV a primitive cell above uudd in 101/011/002, and is taken because a near-tie goes to the earlier supercell in a fixed list, and to parallel spins.

Heisenberg fit, E = −Σ J s·s′ over pairs of unit spins within 13.14 Å, polymorph S594: 15 orders, rms energy 1.790 meV, rms miss of an order that is left out 0.222 meV
pair   distance (Å)  pairs a cell  J (meV)         error (meV)
Mn–Mn  5.56–5.56     1             -1.103          0.051
Mn–Mn  8.29–8.30     2             -0.059          0.027
Mn–Mn  11.82–11.82   2             -0.099          0.023
Mn–Mn  12.61–12.61   1             -0.024          0.037
Mn–Mn  12.71–12.72   4             -0.016          0.013
Mn–Mn  12.73–12.73   1             -0.026          0.037
Mn–Mn  12.81–12.83   4             0.003           0.013
Mn–Mn  13.05–13.05   1             not determined
Mn–Mn  13.08–13.08   1             not determined

Our DFT code, HSE06, polymorph S594, the lowest order, run in supercell 101/010/002
Crystal: 80 atoms, lattice volume = 3027.747 Å³
Magnetization: 0.0000 μB (352.0000 up, 352.0000 down)
Absolute magnetization: 20.1611 μB (∫|ρ↑−ρ↓|, with the PAW one-centre terms)
E sigma→0 (E₀):  -353490.833680 eV

Our DFT code, HSE06, polymorph S594, a rival (ud in 100/010/001), run in supercell 101/010/002
Crystal: 80 atoms, lattice volume = 3027.747 Å³
Magnetization: 0.0000 μB (352.0000 up, 352.0000 down)
Absolute magnetization: 20.1422 μB (∫|ρ↑−ρ↓|, with the PAW one-centre terms)
E sigma→0 (E₀):  -353490.830814 eV


Classical Monte Carlo on the fitted couplings, without anisotropy, polymorph S594. Those that aren't determined keep the damped fit's own values. The order parameter m is the root of the spins' share in their strongest wavevector, and the other columns are the largest cell's. χ is from the net moment's mean square with nothing subtracted, so in a cell with a net moment it grows with the cell
T (K)  m, 576 spins  m, 1280 spins  m, 4032 spins  C (k_B a spin)  χ (μB/T a spin)  net moment / saturation  wavevector
0.28   0.719         0.892          0.886          1.03            0.274            0.002                    0.5 0.25 0.75
0.372  0.594         0.854          0.844          1.05            0.297            0.002                    0.5 0.25 0.75
0.494  0.482         0.792          0.786          1.12            0.327            0.003                    0.5 0.25 0.75
0.655  0.451         0.706          0.697          1.12            0.331            0.003                    0.5 0.25 0.75
0.869  0.382         0.503          0.457          1.80            0.319            0.003                    0.5 0.25 0.75
1.15   0.267         0.195          0.122          0.89            0.333            0.004                    0.5 0.25 0.75
1.53   0.199         0.148          0.093          0.82            0.292            0.004                    0.5 0.25 0.75
2      0.179         0.128          0.079          0.79            0.293            0.005                    0.5 0.25 0.75

Peaks in that Monte Carlo, polymorph S594
spins  peak of m's variance (K)  maximum of smoothed C (K)  its height (k_B a spin)
576    0.46                      0.655                      1.29
1280   0.98                      0.869                      1.44
4032   0.91                      0.81                       1.66
peak of m's variance for 8 sets of couplings drawn from the fit's errors, each cooled through half as many temperatures, 576 spins (K): 0.34, 0.29, 0.78, 0.52, 0.84, 0.45, 0.22, 0.54
their standard deviation (K): 0.22
m at the lowest temperature (0.12 K), from the smallest cell to the largest: 0.819, 0.955, 0.952
the largest cell's strongest wavevector at the 29 temperatures below the peak: 0.5 0.25 0.75 at 29
its highest m there: 0.952

The lowest order after its own relaxation in r²SCAN+U+D4, polymorph S594. A supercell has its own k-mesh, so this energy doesn't compare with the primitive cell's
state         atoms  volume (Å³ an atom)  space group  E (eV)         gap (eV)  moments (μB)
lowest order  80     37.847               P1           -354186.49932  2.196     Mn +4.59,+4.57,-4.59,-4.57


Our DFT code, the lowest of the runs with spin–orbit coupling, polymorph S594. Fully relativistic potentials give this energy a zero of its own.
Magnetization: |M| = 0.0000 μB,  M = (+0.0000, -0.0000, -0.0000) μB
E sigma→0 (E₀):  -353537.183155 eV
--- Hubbard shell moments (per corrected site; Tr N in electrons; μ in μ_B) ---
  shell 0 (Mn): Tr N=5.2025  μ_S=(+0.4608, +0.9318, +4.6496)  μ_L=(+0.0007, +0.0015, +0.0069)  μ=(+0.4615, +0.9333, +4.6565)
  shell 1 (Mn): Tr N=5.2043  μ_S=(+0.4605, +0.9316, +4.6475)  μ_L=(+0.0008, +0.0013, +0.0075)  μ=(+0.4612, +0.9330, +4.6551)
  shell 2 (Mn): Tr N=5.2025  μ_S=(-0.4608, -0.9318, -4.6496)  μ_L=(-0.0007, -0.0015, -0.0069)  μ=(-0.4615, -0.9333, -4.6565)
  shell 3 (Mn): Tr N=5.2043  μ_S=(-0.4605, -0.9316, -4.6475)  μ_L=(-0.0008, -0.0013, -0.0075)  μ=(-0.4612, -0.9330, -4.6551)



Our DFT code, high-frequency dielectric tensor by linear response in HSE06, polymorph S594, and the hybrid's share of exact exchange
  3.323    0.026   -0.027
  0.026    3.273    0.009
 -0.027    0.009    3.284
3 / trace = 3 / 9.880 = 0.304
Our DFT code warned that the k-mesh looks too coarse for this response.

On the structure relaxed in r2SCAN+EpsX+D4, polymorph S594 (80 atoms, P1, 37.374 Å³ an atom). The gaps are between the points of a coarse k-mesh, and so are upper limits
method and order                E (eV)         gap (eV)  net moment (μB)  moments (μB)
r2SCAN+EpsX+D4, lowest order    -354136.49535  4.242     0.0              Mn +4.59,+4.59,-4.59,-4.59
r2SCAN+EpsX+D4, parallel spins  -354136.48598  4.162     20.0             Mn +4.60,+4.59,+4.60,+4.59
HSE06+D4, lowest order          -353506.31886  2.933     0.0              Mn +4.54,+4.53,-4.54,-4.53

The lowest order's own cell after that relaxation, and its moments over 0.3 μB, polymorph S594
a =  -5.8888  11.2115  -0.0290  (Å; length 12.664)
b =  -5.8728  -0.0370  11.3429  (Å; length 12.773)
c =  11.7507  11.1529  11.3334  (Å; length 19.771)
element  fractional position   moment (μB)
Mn       0.1224 0.1320 0.1299  +4.59
Mn       0.5044 0.9974 0.7522  +4.59
Mn       0.6224 0.6320 0.6299  -4.59
Mn       0.0044 0.4974 0.2522  -4.59

Starting structure, polymorph S754, as r²SCAN+rVV10 relaxed it
atoms  volume (Å³ an atom)
40     37.230

Our DFT code, linear response in r²SCAN+U, polymorph S754, in a first state, with U in = Mn 4.0 eV, cell repeated 1×1×1
Crystal: 40 atoms, lattice volume = 1489.214 Å³
Mn (atom 0 and its equivalents): n₀ = 5.1906, χ₀ = -0.0540 eV⁻¹, χ = -0.0468 eV⁻¹, U = 2.885 eV
Mn (atom 1 and its equivalents): n₀ = 5.1955, χ₀ = -0.0541 eV⁻¹, χ = -0.0469 eV⁻¹, U = 2.823 eV

Our DFT code, linear response in r²SCAN+U, polymorph S754, in the lowest state of the search below, with U in = Mn 2.85 eV, cell repeated 1×1×1
Crystal: 40 atoms, lattice volume = 1489.214 Å³
Mn (atom 0 and its equivalents): n₀ = 5.2145, χ₀ = -0.0645 eV⁻¹, χ = -0.0539 eV⁻¹, U = 3.058 eV
Mn (atom 1 and its equivalents): n₀ = 5.2199, χ₀ = -0.0643 eV⁻¹, χ = -0.0539 eV⁻¹, U = 2.991 eV

U by element, polymorph S754. The U used comes from the state before the last search, as the mean over that element's sites, and the last column is how far it moves when recalculated in that search's lowest state
element  U used (eV)  from             change (eV)
Mn       2.85         linear response  0.17

Occupation-matrix control in r²SCAN+U, polymorph S754, Mn with 5 electrons: 5 of 5 starts converged (the shell has 1 high-spin filling), and the lowest 5 are listed
start                        above lowest (eV an ion)  gap (eV)  moments (μB)
↑ z2 xz yz x2-y2 xy, ↓ none  0.0000                    2.00      Mn +4.55,+4.56
↑ z2 xz yz xy, ↓ xz          2.5793                    0.86      Mn +2.85,+2.89
↑ z2 xz yz xy, ↓ xy          2.5860                    0.82      Mn +2.89,+2.87
↑ xz yz xy, ↓ xz yz          3.9287                    1.78      Mn +0.95,+0.96
↑ xz yz xy, ↓ xz xy          3.9497                    1.90      Mn +0.96,+0.96

Our DFT code, U-ramping in r²SCAN+U, polymorph S754 (some columns)
ramp step   1: up U = 0.0000 eV  F+E_penalty+E_count = -177090.95339224 eV  (n_scf = 20, accepted)
ramp step   2: up U = 0.2500 eV  F+E_penalty+E_count = -177090.87560493 eV  (n_scf = 9, accepted)
ramp step   3: up U = 0.5000 eV  F+E_penalty+E_count = -177090.79978988 eV  (n_scf = 9, accepted)
ramp step   4: up U = 1.0000 eV  F+E_penalty+E_count = -177090.65383515 eV  (n_scf = 11, accepted)
ramp step   5: up U = 1.5000 eV  F+E_penalty+E_count = -177090.51507670 eV  (n_scf = 11, accepted)
ramp step   6: up U = 2.2500 eV  F+E_penalty+E_count = -177090.31954589 eV  (n_scf = 11, accepted)
ramp step   7: up U = 2.8500 eV  F+E_penalty+E_count = -177090.17327716 eV  (n_scf = 10, accepted)

The routes to the ground state at that U, polymorph S754. Each is named for its start, which the run is free to leave. The fillings tried have the nominal charge's count of electrons, or one within an electron of it. Where none of them beat the state that the search began with, an element's lowest filling is that state's
route                          E (eV)         gap (eV)  moments (μB)
lowest of all                  -177090.17328  2.003     Mn +4.55,+4.56
each element's lowest filling  -177090.17327  2.003     Mn +4.55,+4.56
Our code's search              -177090.17328  2.003     Mn +4.55,+4.56
U-ramping                      -177090.17328  2.003     Mn +4.55,+4.56

The state that goes on, after relaxation of the cell and atoms in r²SCAN+U+D4, polymorph S754
state      atoms  volume (Å³ an atom)  space group  E (eV)         gap (eV)  moments (μB)
filling 1  40     37.649               P1           -177093.26152  1.976     Mn +4.59,+4.60

The primitive cell to which the supercells and wavevectors below refer, and its spins, polymorph S754
a =  -0.0168  11.3836  -0.0124  (Å; length 11.384)
b =  -5.8205  -0.0038  11.4284  (Å; length 12.825)
c =  11.6017  -5.7082  -0.0279  (Å; length 12.930)
element  fractional position   moment (μB)
Mn       0.2908 0.0478 0.5707  +4.59
Mn       0.5303 0.0391 0.0581  +4.60

Collinear spin orders in r²SCAN+U, polymorph S754: the lowest 14 of 14, each against parallel spins in its own supercell (rows of the matrix on the primitive cell)
supercell    spins  above parallel (meV a primitive cell)  gap (eV)
100/010/001  ud     -4.490                                 2.02
101/010/002  uudd   -4.222                                 2.14
200/010/001  uddu   -4.094                                 2.10
100/010/002  uudd   -4.067                                 2.10
100/020/001  uddu   -3.911                                 2.05
100/011/002  uudd   -3.759                                 2.06
101/011/002  uudd   -3.674                                 2.05
110/020/001  uddu   -3.578                                 2.05
100/011/002  uddu   -1.396                                 2.10
110/020/001  uudd   -0.992                                 2.06
101/011/002  uddu   -0.900                                 2.06
100/010/002  uddu   -0.632                                 2.06
200/010/001  uudd   -0.255                                 2.05
101/010/002  uddu   -0.099                                 2.09

The order that is called the lowest from here on, polymorph S754
ud in 100/010/001

Heisenberg fit, E = −Σ J s·s′ over pairs of unit spins within 11.87 Å, polymorph S754: 14 orders, rms energy 3.062 meV, rms miss of an order that is left out 0.185 meV
pair   distance (Å)  pairs a cell  J (meV)  error (meV)
Mn–Mn  5.70–5.70     1             -1.707   0.044
Mn–Mn  8.17–8.17     1             -0.119   0.044
Mn–Mn  8.21–8.21     1             -0.177   0.044
Mn–Mn  11.31–11.31   1             -0.304   0.048
Mn–Mn  11.38–11.38   2             0.020    0.022

Our DFT code, HSE06, polymorph S754, the lowest order, run in supercell 101/010/002
Crystal: 80 atoms, lattice volume = 3011.941 Å³
Magnetization: 0.0000 μB (352.0000 up, 352.0000 down)
Absolute magnetization: 20.1192 μB (∫|ρ↑−ρ↓|, with the PAW one-centre terms)
E sigma→0 (E₀):  -353490.865126 eV

Our DFT code, HSE06, polymorph S754, a rival (uudd in 101/010/002), run in supercell 101/010/002
Crystal: 80 atoms, lattice volume = 3011.941 Å³
Magnetization: 0.0000 μB (352.0000 up, 352.0000 down)
Absolute magnetization: 20.1339 μB (∫|ρ↑−ρ↓|, with the PAW one-centre terms)
E sigma→0 (E₀):  -353490.864562 eV

That rival above the lowest order, polymorph S754. It is the closest among the orders that fit one supercell with the lowest, kept their moments before the hybrid and differ from it in the fitted pairs' alignments. The hybrid's difference is rounded to a hundredth of a meV
functional  meV a primitive cell
r²SCAN+U    0.267
HSE06       0.280

Classical Monte Carlo on the fitted couplings, without anisotropy, polymorph S754. The order parameter m is the root of the spins' share in their strongest wavevector, and the other columns are the largest cell's. χ is from the net moment's mean square with nothing subtracted, so in a cell with a net moment it grows with the cell
T (K)  m, 432 spins  m, 1600 spins  m, 4704 spins  C (k_B a spin)  χ (μB/T a spin)  net moment / saturation  wavevector
0.992  0.890         0.883          0.879          1.23            0.199            0.003                    0 0 0
1.32   0.846         0.838          0.834          1.19            0.186            0.003                    0 0 0
1.75   0.789         0.775          0.765          1.15            0.224            0.004                    0 0 0
2.16   0.718         0.699          0.690          1.20            0.189            0.004                    0 0 0
2.87   0.553         0.508          0.481          1.89            0.196            0.005                    0 0 0
3.8    0.237         0.151          0.101          1.02            0.195            0.005                    0.071 0 0.929
5      0.189         0.114          0.072          0.74            0.236            0.007                    0.071 0 0.929
6.24   0.179         0.101          0.064          0.53            0.209            0.007                    0.071 0.917 0

Peaks in that Monte Carlo, polymorph S754
spins  peak of m's variance (K)  maximum of smoothed C (K)  its height (k_B a spin)
432    3.15                      2.87                       1.61
1600   3.22                      3.08                       1.54
4704   3.08                      2.87                       1.68
peak of m's variance for 8 sets of couplings drawn from the fit's errors, each cooled through half as many temperatures, 432 spins (K): 2.89, 3.25, 3.12, 2.91, 3.1, 1.38, 3.21, 2.91
their standard deviation (K): 0.61
m at the lowest temperature (0.181 K), from the smallest cell to the largest: 0.981, 0.980, 0.979
the largest cell's strongest wavevector at the 42 temperatures below the peak: 0 0 0 at 42
its highest m there: 0.979

The lowest order after its own relaxation in r²SCAN+U+D4, polymorph S754
state         atoms  volume (Å³ an atom)  space group  E (eV)         gap (eV)  moments (μB)
lowest order  40     37.649               P1           -177093.26599  2.019     Mn +4.59,-4.59



Our DFT code, the lowest of the runs with spin–orbit coupling, polymorph S754. Fully relativistic potentials give this energy a zero of its own.
Magnetization: |M| = 0.0004 μB,  M = (-0.0004, +0.0001, +0.0002) μB
E sigma→0 (E₀):  -176768.579615 eV
--- Hubbard shell moments (per corrected site; Tr N in electrons; μ in μ_B) ---
  shell 0 (Mn): Tr N=5.2094  μ_S=(+4.7470, -0.0290, -0.3499)  μ_L=(+0.0074, -0.0001, -0.0006)  μ=(+4.7544, -0.0291, -0.3504)
  shell 1 (Mn): Tr N=5.2060  μ_S=(-4.7506, +0.0291, +0.3501)  μ_L=(-0.0085, +0.0001, +0.0005)  μ=(-4.7591, +0.0291, +0.3506)



Our DFT code, high-frequency dielectric tensor by linear response in HSE06, polymorph S754, and the hybrid's share of exact exchange
  3.394    0.002    0.013
  0.002    3.348   -0.003
  0.013   -0.003    3.356
3 / trace = 3 / 10.098 = 0.297
Our DFT code warned that the k-mesh looks too coarse for this response.

On the structure relaxed in r2SCAN+EpsX+D4, polymorph S754 (40 atoms, P1, 37.104 Å³ an atom). The gaps are between the points of a coarse k-mesh, and so are upper limits
method and order                E (eV)         gap (eV)  net moment (μB)  moments (μB)
r2SCAN+EpsX+D4, lowest order    -177068.85086  4.106     0.0              Mn +4.60,-4.60
r2SCAN+EpsX+D4, parallel spins  -177068.84993  4.05      10.0             Mn +4.61,+4.61
HSE06+D4, lowest order          -176753.13964  2.838     0.0              Mn +4.54,-4.55

The lowest order's own cell after that relaxation, and its moments over 0.3 μB, polymorph S754
a =  -0.0214  11.3397  -0.0100  (Å; length 11.340)
b =  -5.7964   0.0010  11.3712  (Å; length 12.763)
c =  11.5419  -5.6909  -0.0363  (Å; length 12.869)
element  fractional position   moment (μB)
Mn       0.2907 0.0472 0.5704  +4.60
Mn       0.5301 0.0389 0.0569  -4.61

Starting structure, polymorph S839, as r²SCAN+rVV10 relaxed it
atoms  volume (Å³ an atom)
40     37.344

Our DFT code, linear response in r²SCAN+U, polymorph S839, in a first state, with U in = Mn 4.0 eV, cell repeated 1×1×1
Crystal: 40 atoms, lattice volume = 1493.760 Å³
Mn (atom 0 and its equivalents): n₀ = 5.1952, χ₀ = -0.0539 eV⁻¹, χ = -0.0468 eV⁻¹, U = 2.807 eV
Mn (atom 1 and its equivalents): n₀ = 5.1933, χ₀ = -0.0545 eV⁻¹, χ = -0.0472 eV⁻¹, U = 2.864 eV

Our DFT code, linear response in r²SCAN+U, polymorph S839, in the lowest state of the search below, with U in = Mn 2.84 eV, cell repeated 1×1×1
Crystal: 40 atoms, lattice volume = 1493.760 Å³
Mn (atom 0 and its equivalents): n₀ = 5.2197, χ₀ = -0.0640 eV⁻¹, χ = -0.0538 eV⁻¹, U = 2.969 eV
Mn (atom 1 and its equivalents): n₀ = 5.2177, χ₀ = -0.0651 eV⁻¹, χ = -0.0544 eV⁻¹, U = 3.038 eV

U by element, polymorph S839. The U used comes from the state before the last search, as the mean over that element's sites, and the last column is how far it moves when recalculated in that search's lowest state
element  U used (eV)  from             change (eV)
Mn       2.84         linear response  0.16

Occupation-matrix control in r²SCAN+U, polymorph S839, Mn with 5 electrons: 5 of 5 starts converged (the shell has 1 high-spin filling), and the lowest 5 are listed
start                        above lowest (eV an ion)  gap (eV)  moments (μB)
↑ z2 xz yz x2-y2 xy, ↓ none  0.0000                    1.83      Mn +4.55,+4.57
↑ xz yz x2-y2 xy, ↓ xy       0.0000                    1.83      Mn +4.55,+4.57
↑ xz yz x2-y2 xy, ↓ yz       2.5228                    0.93      Mn +2.88,+2.92
↑ xz yz xy, ↓ xz xy          3.8873                    1.92      Mn +0.95,+0.96
↑ xz yz xy, ↓ yz xy          3.9146                    2.02      Mn +0.95,+0.96

Our DFT code, U-ramping in r²SCAN+U, polymorph S839 (some columns)
ramp step   1: up U = 0.0000 eV  F+E_penalty+E_count = -177090.85583075 eV  (n_scf = 20, accepted)
ramp step   2: up U = 0.2500 eV  F+E_penalty+E_count = -177090.77820433 eV  (n_scf = 9, accepted)
ramp step   3: up U = 0.5000 eV  F+E_penalty+E_count = -177090.70250907 eV  (n_scf = 9, accepted)
ramp step   4: up U = 1.0000 eV  F+E_penalty+E_count = -177090.55668743 eV  (n_scf = 11, accepted)
ramp step   5: up U = 1.5000 eV  F+E_penalty+E_count = -177090.41794406 eV  (n_scf = 11, accepted)
ramp step   6: up U = 2.2500 eV  F+E_penalty+E_count = -177090.22226562 eV  (n_scf = 11, accepted)
ramp step   7: up U = 2.8400 eV  F+E_penalty+E_count = -177090.07814016 eV  (n_scf = 10, accepted)

The routes to the ground state at that U, polymorph S839. Each is named for its start, which the run is free to leave. The fillings tried have the nominal charge's count of electrons, or one within an electron of it. Where none of them beat the state that the search began with, an element's lowest filling is that state's
route                          E (eV)         gap (eV)  moments (μB)
lowest of all                  -177090.08728  1.938     Mn +4.54,-4.56
each element's lowest filling  -177090.07814  1.827     Mn +4.55,+4.57
Our code's search              -177090.08728  1.938     Mn +4.54,-4.56
U-ramping                      -177090.07814  1.827     Mn +4.55,+4.57

The state that goes on, after relaxation of the cell and atoms in r²SCAN+U+D4, polymorph S839
state      atoms  volume (Å³ an atom)  space group  E (eV)         gap (eV)  moments (μB)
filling 1  40     37.509               P1           -177093.36204  1.871     Mn +4.60,+4.60

The primitive cell to which the supercells and wavevectors below refer, and its spins, polymorph S839
a =  11.4177  -0.0033  -0.0001  (Å; length 11.418)
b =  -0.0036  12.7160  -0.1551  (Å; length 12.717)
c =  -5.7063  -5.1558  10.3970  (Å; length 12.932)
element  fractional position   moment (μB)
Mn       0.2401 0.6572 0.4892  +4.60
Mn       0.1237 0.1664 0.2412  +4.60

Collinear spin orders in r²SCAN+U, polymorph S839: the lowest 12 of 12, each against parallel spins in its own supercell (rows of the matrix on the primitive cell)
supercell    spins  above parallel (meV a primitive cell)  gap (eV)
100/010/002  uddu   -3.740                                 2.00
101/010/002  uddu   -3.738                                 2.10
100/010/001  ud     -3.725                                 1.98
200/010/001  uddu   -3.723                                 2.11
100/011/002  uddu   -3.463                                 1.99
101/011/002  uddu   -3.279                                 2.01
100/020/001  uddu   -2.710                                 1.98
100/011/002  uudd   -0.283                                 1.98
100/010/002  uudd   -0.156                                 1.95
100/020/001  uudd   -0.123                                 2.02
101/010/002  uudd   -0.002                                 2.02
200/010/001  uudd   0.010                                  2.00

The order that is called the lowest from here on, polymorph S839
uddu in 100/010/002

Heisenberg fit, E = −Σ J s·s′ over pairs of unit spins within 10.64 Å, polymorph S839: 12 orders, rms energy 2.676 meV, rms miss of an order that is left out 0.264 meV
pair   distance (Å)  pairs a cell  J (meV)         error (meV)
Mn–Mn  5.56–5.56     1             -1.645          0.065
Mn–Mn  8.20–8.20     1             -0.143          0.062
Mn–Mn  9.91–9.91     1             not determined
Mn–Mn  10.01–10.01   1             not determined

Our DFT code, HSE06, polymorph S839, the lowest order, run in supercell 100/010/002
Crystal: 80 atoms, lattice volume = 3000.748 Å³
Magnetization: 0.0000 μB (352.0000 up, 352.0000 down)
Absolute magnetization: 20.1831 μB (∫|ρ↑−ρ↓|, with the PAW one-centre terms)
E sigma→0 (E₀):  -353490.489215 eV

Our DFT code, HSE06, polymorph S839, a rival (ud in 100/010/001), run in supercell 100/010/002
Crystal: 80 atoms, lattice volume = 3000.748 Å³
Magnetization: 0.0000 μB (352.0000 up, 352.0000 down)
Absolute magnetization: 20.1841 μB (∫|ρ↑−ρ↓|, with the PAW one-centre terms)
E sigma→0 (E₀):  -353490.488755 eV


Classical Monte Carlo on the fitted couplings, without anisotropy, polymorph S839. Those that aren't determined keep the damped fit's own values. The order parameter m is the root of the spins' share in their strongest wavevector, and the other columns are the largest cell's. χ is from the net moment's mean square with nothing subtracted, so in a cell with a net moment it grows with the cell
T (K)  m, 432 spins  m, 1600 spins  m, 4704 spins  C (k_B a spin)  χ (μB/T a spin)  net moment / saturation  wavevector
0.162  0.888         0.888          0.883          1.05            0.238            0.001                    0 0 0
0.215  0.861         0.846          0.848          0.90            0.237            0.001                    0 0 0
0.285  0.793         0.796          0.792          1.03            0.246            0.002                    0 0 0
0.378  0.723         0.689          0.709          0.81            0.233            0.002                    0 0 0
0.502  0.551         0.511          0.528          1.00            0.227            0.002                    0 0 0
0.666  0.328         0.234          0.206          1.22            0.246            0.002                    0.143 0 0.929
0.884  0.270         0.158          0.102          0.93            0.243            0.003                    0 0 0.071
1.17   0.223         0.131          0.083          0.71            0.235            0.003                    0.214 0 0.929

Peaks in that Monte Carlo, polymorph S839
spins  peak of m's variance (K)  maximum of smoothed C (K)  its height (k_B a spin)
432    0.48                      0.539                      1.21
1600   0.62                      0.539                      1.20
4704   0.51                      0.468                      1.29
peak of m's variance for 8 sets of couplings drawn from the fit's errors, each cooled through half as many temperatures, 432 spins (K): 0.59, 0.16, 0.78, 0.6, 0.64, 0.17, 1.44, 1.09
their standard deviation (K): 0.43
m at the lowest temperature (0.14 K), from the smallest cell to the largest: 0.910, 0.903, 0.910
the largest cell's strongest wavevector at the 19 temperatures below the peak: 0 0 0 at 19
its highest m there: 0.910

The lowest order after its own relaxation in r²SCAN+U+D4, polymorph S839. A supercell has its own k-mesh, so this energy doesn't compare with the primitive cell's
state         atoms  volume (Å³ an atom)  space group  E (eV)         gap (eV)  moments (μB)
lowest order  80     37.509               P1           -354186.73438  1.995     Mn +4.59,-4.60,-4.59,+4.60


Our DFT code, the lowest of the runs with spin–orbit coupling, polymorph S839. Fully relativistic potentials give this energy a zero of its own.
Magnetization: |M| = 0.0000 μB,  M = (-0.0000, +0.0000, -0.0000) μB
E sigma→0 (E₀):  -353537.279212 eV
--- Hubbard shell moments (per corrected site; Tr N in electrons; μ in μ_B) ---
  shell 0 (Mn): Tr N=5.2103  μ_S=(-2.3586, +4.0211, +0.9531)  μ_L=(-0.0037, +0.0066, +0.0017)  μ=(-2.3624, +4.0276, +0.9547)
  shell 1 (Mn): Tr N=5.2100  μ_S=(+2.3576, -4.0193, -0.9527)  μ_L=(+0.0036, -0.0060, -0.0012)  μ=(+2.3611, -4.0252, -0.9539)
  shell 2 (Mn): Tr N=5.2103  μ_S=(+2.3586, -4.0211, -0.9531)  μ_L=(+0.0037, -0.0066, -0.0017)  μ=(+2.3624, -4.0276, -0.9547)
  shell 3 (Mn): Tr N=5.2100  μ_S=(-2.3576, +4.0193, +0.9527)  μ_L=(-0.0036, +0.0060, +0.0012)  μ=(-2.3611, +4.0252, +0.9539)



Our DFT code, high-frequency dielectric tensor by linear response in HSE06, polymorph S839, and the hybrid's share of exact exchange
  3.404   -0.002   -0.001
 -0.002    3.354   -0.023
 -0.001   -0.023    3.428
3 / trace = 3 / 10.186 = 0.295
Our DFT code warned that the k-mesh looks too coarse for this response.

On the structure relaxed in r2SCAN+EpsX+D4, polymorph S839 (80 atoms, P1, 36.978 Å³ an atom). The gaps are between the points of a coarse k-mesh, and so are upper limits
method and order                E (eV)         gap (eV)  net moment (μB)  moments (μB)
r2SCAN+EpsX+D4, lowest order    -354137.97181  3.944     0.0              Mn +4.61,-4.61,-4.61,+4.61
r2SCAN+EpsX+D4, parallel spins  -354137.9516   3.794     20.0             Mn +4.61,+4.61,+4.61,+4.61
HSE06+D4, lowest order          -353506.25962  2.686     0.0              Mn +4.55,-4.55,-4.55,+4.55

The lowest order's own cell after that relaxation, and its moments over 0.3 μB, polymorph S839
a =  11.3308  -0.0038  -0.0157  (Å; length 11.331)
b =  -0.0040  12.6619  -0.1280  (Å; length 12.663)
c =  -0.0268   2.4344  20.5949  (Å; length 20.738)
element  fractional position   moment (μB)
Mn       0.9963 0.4113 0.2445  +4.61
Mn       0.0039 0.0462 0.1203  -4.61
Mn       0.4963 0.9113 0.7445  -4.61
Mn       0.5039 0.5462 0.6203  +4.61
